# Thermal conductivity of the lattice: V2Fe5Te2S8, polymorph S364

The nominal charges in V2Fe5Te2S8 are V +5, Fe +2, Te -2 and S -2.

Thermal conductivity of the lattice of polymorph S364, from three-phonon and isotope scattering in the learned potential (phono3py, relaxation times, with the terms between branches)
| T (K) | Mean over directions (W/(m K)) | Share from coherence between branches |
| --- | --- | --- |
| 100 | 7.75 | 1% |
| 200 | 3.24 | 4% |
| 300 | 2.15 | 8% |
| 600 | 1.20 | 20% |
| 900 | 0.906 | 29% |

At 300 K, in W/(m K)
| Mean | Error bar | Along a | Along b | Along c | Mean with 30 nm grains |
| --- | --- | --- | --- | --- | --- |
| 2.1 | ±0.6 | 2.09 | 2.74 | 1.71 | 1.29 |

Sources of the error bar of S364, added in quadrature
| Source | Arithmetic | Change (W/(m K)) |
| --- | --- | --- |
| Mesh, carried on to an endless one | (2.149 − 1.920)/(∛(448/168) − 1) | 0.592 |
| Range of the constants | 1.993 − 1.920 | 0.073 |

Diffusivity κ/C and effusivity √(κC) of S364, from the mean conductivity and the harmonic heat capacity
| T (K) | κ (W/(m K)) | C (MJ/(m³ K)) | Diffusivity (mm²/s) | Effusivity (W √s/(m² K)) |
| --- | --- | --- | --- | --- |
| 100 | 7.75 | 1.19 | 6.50 | 3040 |
| 300 | 2.15 | 2.18 | 0.987 | 2160 |
| 600 | 1.20 | 2.36 | 0.507 | 1680 |

The modes of S364 at 300 K, with medians weighted by the heat carried as particles
| Median frequency (THz) | Speed (km/s) | Lifetime (ps) | Mean free path (nm) |
| --- | --- | --- | --- |
| 1.6 | 2.18 | 9.6 | 20 |

Anharmonicity of S364
| T (K) | Width ÷ frequency, capped at 100%, mean by heat capacity | Heat capacity in overdamped modes | Anharmonic share of the rms force |
| --- | --- | --- | --- |
| 100 | 0.6% | 0.0% | 18% |
| 300 | 2.0% | 0.0% | 24% |
| 600 | 4.0% | 0.0% | 35% |

Limits and warnings
The bar is the mean's alone, and covers the mesh and the range of the third-order constants, but those constants weren't tested against DFT for S364. It doesn't cover the harmonic supercell's size, four-phonon scattering, the shift of frequencies with temperature or defects, which may matter more.
In S364 a coarser mesh changes the value at 300 K by −11%, so it isn't converged to better than that.
This is the lattice's part alone. If it is a metal, as in the DFT that relaxed it, the electrons carry heat too and scatter the phonons, and both are left out.
The potential has no spins, so magnetic order, its heat capacity and its coupling to the lattice are left out.
For V in S364 40% of the rms force isn't harmonic at 600 K, so that element's motion is rough from there.
No separate long-range electric term is added to the phonons, so the splitting of longitudinal from transverse optical modes is missing at Γ and rough near it.
The values are for a perfect crystal, and assume that the phase survives at each temperature.

Wall time and hardware
The test of anharmonicity, the third-order constants and phono3py's three runs, in the learned potential, for S364 (17 atoms in the cell): 395 s on one H100 and 20 CPU cores, both shared with up to five other calculations.


